# Self-consistent phonons for S3: K3CrB2O6

Its self-consistent runs, the preliminary ones and those for corrections included. Energies and band edges depend on the cutoff and k-points, and different programs and functionals share no zero. A gap that is reported also takes in k-points off these meshes
| Program | Functional | Cutoff (eV) | Cell | Å³/atom | k-points | Energy (eV) | Band edges on its mesh (eV) | Pressure (GPa) | Largest force (eV/Å) |
| --- | --- | --- | --- | --- | --- | --- | --- | --- | --- |
| Our DFT code | r2scan+rvv10 (spin) | 500 | K6Cr2B4O12 | 13.394 | 12 | −23484.95227 | 6.0434 9.3694 | 0.117 | 0.0527 |
| Our DFT code | r2scan+rvv10 (spin) | 500 | K6Cr2B4O12 | 13.416 | 12 | −23484.95281 | 6.0344 9.3611 | −0.002 | 0.0066 |
| Our DFT code | r2scan+rvv10 (spin) | 500 | K6Cr2B4O12 | 13.416 | 37 | −23484.95278 | 6.0353 9.3674 | −0.002 | 0.0066 |
| Our DFT code | r2scan+rvv10 (spin) | 500 | K6Cr2B4O12 | 13.416 | 12 | −23484.95282 | 6.0352 9.3742 | −0.002 | 0.0066 |
| Our DFT code | r2scan+rvv10 (spin) | 500 | K18Cr6B12O36 | 13.621 | 4 | −70450.56576 | 6.2939 8.6279 | 1.607 | 4.7389 |
| Our DFT code | r2scan+rvv10 (spin) | 500 | K18Cr6B12O36 | 13.621 | 4 | −70450.79889 | 6.0464 8.8472 | −0.425 | 3.7748 |
| Our DFT code | r2scan+rvv10 (spin) | 500 | K18Cr6B12O36 | 13.621 | 4 | −70451.26078 | 6.2467 9.0399 | −0.777 | 3.7237 |
| Our DFT code | r2scan+rvv10 (spin) | 500 | K18Cr6B12O36 | 13.621 | 4 | −70450.45656 | 5.9991 8.6083 | −0.492 | 6.3876 |
| Our DFT code | r2scan+rvv10 (spin) | 500 | K18Cr6B12O36 | 13.621 | 4 | −70450.39222 | 6.0256 8.4670 | −1.582 | 4.4093 |
| Our DFT code | r2scan+rvv10 (spin) | 500 | K18Cr6B12O36 | 13.621 | 4 | −70450.92117 | 6.2513 8.7765 | 0.500 | 8.3341 |
| Our DFT code | r2scan+rvv10 (spin) | 500 | K18Cr6B12O36 | 13.621 | 4 | −70451.22861 | 6.1492 8.8676 | 1.201 | 5.6588 |
| Our DFT code | r2scan+rvv10 (spin) | 500 | K18Cr6B12O36 | 13.621 | 4 | −70449.74776 | 6.3118 8.6251 | 0.871 | 5.4494 |
| Our DFT code | r2scan+rvv10 (spin) | 500 | K18Cr6B12O36 | 13.621 | 4 | −70450.93670 | 6.1006 8.8013 | −0.573 | 3.5811 |
| Our DFT code | r2scan+rvv10 (spin) | 500 | K18Cr6B12O36 | 13.621 | 4 | −70450.90310 | 6.1770 8.7161 | −0.086 | 4.2526 |
| Our DFT code | r2scan+rvv10 (spin) | 500 | K18Cr6B12O36 | 13.621 | 4 | −70450.73889 | 6.1153 8.6932 | −0.377 | 4.6005 |
| Our DFT code | r2scan+rvv10 (spin) | 500 | K18Cr6B12O36 | 13.621 | 4 | −70450.10774 | 6.0910 8.4975 | 0.306 | 8.7322 |
| Our DFT code | r2scan+rvv10 (spin) | 500 | K18Cr6B12O36 | 13.621 | 4 | −70450.28985 | 6.3060 8.6579 | −0.121 | 3.9296 |
| Our DFT code | r2scan+rvv10 (spin) | 500 | K18Cr6B12O36 | 13.621 | 4 | −70450.24740 | 6.1243 8.7723 | −0.024 | 4.5019 |
